# Tests for magnetic moments: Sr3Sn2Mo7O28

The nominal charges in Sr3Sn2Mo7O28 are Sr +2, Sn +4, Mo +6 and O -2.

Our DFT code, spin-polarised r²SCAN, polymorph S33, seeded moments: parallel (some lines and columns)
Crystal: 40 atoms, lattice volume = 665.049 Å³
Starting moments: Σ|m| = 40 μB on 40 of 40 sites
SCF iter   1: F=-73377.965506 eV  dr2=1.26e2  M=0.000 μB ∫|m|=6.120 μB
SCF iter   2: F=-73448.125941 eV  dr2=1.73e1  M=0.000 μB ∫|m|=4.869 μB
SCF iter  11: F=-73455.167152 eV  dr2=9.58e-5  M=0.000 μB ∫|m|=0.094 μB
SCF iter  20: F=-73455.167395 eV  dr2=3.80e-11  M=0.000 μB ∫|m|=0.000 μB
SCF converged after 20 iterations
Magnetization: 0.0000 μB (162.0000 up, 162.0000 down)
Absolute magnetization: 0.0000 μB (∫|ρ↑−ρ↓|, with the PAW one-centre terms)
E sigma→0 (E₀):  -73455.167395 eV

Our DFT code, spin-polarised r²SCAN, polymorph S33, seeded moments: opposed 1 (some lines and columns)
Crystal: 40 atoms, lattice volume = 665.049 Å³
Starting moments: Σ|m| = 40 μB on 40 of 40 sites
SCF iter   1: F=-73380.422282 eV  dr2=1.21e2  M=0.000 μB ∫|m|=8.027 μB
SCF iter   2: F=-73447.245511 eV  dr2=1.74e1  M=0.000 μB ∫|m|=7.425 μB
SCF iter  11: F=-73455.166872 eV  dr2=7.83e-5  M=0.000 μB ∫|m|=0.126 μB
SCF iter  20: F=-73455.167395 eV  dr2=1.20e-10  M=0.000 μB ∫|m|=0.000 μB
SCF converged after 20 iterations
Magnetization: 0.0000 μB (162.0000 up, 162.0000 down)
Absolute magnetization: 0.0001 μB (∫|ρ↑−ρ↓|, with the PAW one-centre terms)
E sigma→0 (E₀):  -73455.167395 eV

Our DFT code, spin-polarised r²SCAN, polymorph S33, seeded moments: opposed 2 (some lines and columns)
Crystal: 40 atoms, lattice volume = 665.049 Å³
Starting moments: Σ|m| = 40 μB on 40 of 40 sites
SCF iter   1: F=-73380.364481 eV  dr2=1.22e2  M=0.000 μB ∫|m|=7.113 μB
SCF iter   2: F=-73447.419136 eV  dr2=1.73e1  M=0.000 μB ∫|m|=6.513 μB
SCF iter  11: F=-73455.166948 eV  dr2=9.64e-5  M=0.000 μB ∫|m|=0.108 μB
SCF iter  20: F=-73455.167395 eV  dr2=9.26e-11  M=0.000 μB ∫|m|=0.000 μB
SCF converged after 20 iterations
Magnetization: 0.0000 μB (162.0000 up, 162.0000 down)
Absolute magnetization: 0.0000 μB (∫|ρ↑−ρ↓|, with the PAW one-centre terms)
E sigma→0 (E₀):  -73455.167395 eV

Our DFT code, spin-polarised r²SCAN, polymorph S37, seeded moments: parallel (some lines and columns)
Crystal: 40 atoms, lattice volume = 663.558 Å³
Starting moments: Σ|m| = 40 μB on 40 of 40 sites
SCF iter   1: F=-73377.506273 eV  dr2=1.27e2  M=0.000 μB ∫|m|=6.098 μB
SCF iter   2: F=-73447.762188 eV  dr2=1.82e1  M=0.000 μB ∫|m|=4.840 μB
SCF iter  10: F=-73455.273475 eV  dr2=1.60e-4  M=0.000 μB ∫|m|=0.369 μB
SCF iter  19: F=-73455.276012 eV  dr2=1.60e-10  M=0.000 μB ∫|m|=0.000 μB
SCF converged after 19 iterations
Magnetization: 0.0000 μB (162.0000 up, 162.0000 down)
Absolute magnetization: 0.0000 μB (∫|ρ↑−ρ↓|, with the PAW one-centre terms)
E sigma→0 (E₀):  -73455.276012 eV

Our DFT code, spin-polarised r²SCAN, polymorph S37, seeded moments: opposed 1 (some lines and columns)
Crystal: 40 atoms, lattice volume = 663.558 Å³
Starting moments: Σ|m| = 40 μB on 40 of 40 sites
SCF iter   1: F=-73379.957540 eV  dr2=1.23e2  M=0.000 μB ∫|m|=7.747 μB
SCF iter   2: F=-73446.888859 eV  dr2=1.83e1  M=0.000 μB ∫|m|=7.127 μB
SCF iter  11: F=-73455.275713 eV  dr2=1.39e-4  M=0.000 μB ∫|m|=0.082 μB
SCF iter  20: F=-73455.276012 eV  dr2=1.13e-10  M=0.000 μB ∫|m|=0.000 μB
SCF converged after 20 iterations
Magnetization: 0.0000 μB (162.0000 up, 162.0000 down)
Absolute magnetization: 0.0000 μB (∫|ρ↑−ρ↓|, with the PAW one-centre terms)
E sigma→0 (E₀):  -73455.276012 eV

Our DFT code, spin-polarised r²SCAN, polymorph S37, seeded moments: opposed 2 (some lines and columns)
Crystal: 40 atoms, lattice volume = 663.558 Å³
Starting moments: Σ|m| = 40 μB on 40 of 40 sites
SCF iter   1: F=-73379.458988 eV  dr2=1.24e2  M=0.000 μB ∫|m|=7.665 μB
SCF iter   2: F=-73447.056632 eV  dr2=1.82e1  M=0.000 μB ∫|m|=6.915 μB
SCF iter  11: F=-73455.275730 eV  dr2=1.46e-4  M=0.000 μB ∫|m|=0.079 μB
SCF iter  20: F=-73455.276012 eV  dr2=1.35e-10  M=0.000 μB ∫|m|=0.000 μB
SCF converged after 20 iterations
Magnetization: 0.0000 μB (162.0000 up, 162.0000 down)
Absolute magnetization: 0.0000 μB (∫|ρ↑−ρ↓|, with the PAW one-centre terms)
E sigma→0 (E₀):  -73455.276012 eV

Our DFT code, spin-polarised r²SCAN, polymorph S45, seeded moments: parallel (some lines and columns)
Crystal: 40 atoms, lattice volume = 659.092 Å³
Starting moments: Σ|m| = 40 μB on 40 of 40 sites
SCF iter   1: F=-73377.876146 eV  dr2=1.26e2  M=0.000 μB ∫|m|=6.102 μB
SCF iter   2: F=-73447.649761 eV  dr2=1.80e1  M=0.000 μB ∫|m|=4.850 μB
SCF iter  11: F=-73455.153831 eV  dr2=9.01e-5  M=0.000 μB ∫|m|=0.091 μB
SCF iter  20: F=-73455.154057 eV  dr2=6.39e-11  M=0.000 μB ∫|m|=0.000 μB
SCF converged after 20 iterations
Magnetization: 0.0000 μB (162.0000 up, 162.0000 down)
Absolute magnetization: 0.0000 μB (∫|ρ↑−ρ↓|, with the PAW one-centre terms)
E sigma→0 (E₀):  -73455.154057 eV

Our DFT code, spin-polarised r²SCAN, polymorph S45, seeded moments: opposed 1 (some lines and columns)
Crystal: 40 atoms, lattice volume = 659.092 Å³
Starting moments: Σ|m| = 40 μB on 40 of 40 sites
SCF iter   1: F=-73380.298952 eV  dr2=1.22e2  M=0.000 μB ∫|m|=7.771 μB
SCF iter   2: F=-73446.815336 eV  dr2=1.81e1  M=0.000 μB ∫|m|=7.151 μB
SCF iter  11: F=-73455.153539 eV  dr2=5.47e-5  M=0.000 μB ∫|m|=0.129 μB
SCF iter  20: F=-73455.154057 eV  dr2=1.04e-10  M=0.000 μB ∫|m|=0.000 μB
SCF converged after 20 iterations
Magnetization: 0.0000 μB (162.0000 up, 162.0000 down)
Absolute magnetization: 0.0000 μB (∫|ρ↑−ρ↓|, with the PAW one-centre terms)
E sigma→0 (E₀):  -73455.154057 eV

Our DFT code, spin-polarised r²SCAN, polymorph S45, seeded moments: opposed 2 (some lines and columns)
Crystal: 40 atoms, lattice volume = 659.092 Å³
Starting moments: Σ|m| = 40 μB on 40 of 40 sites
SCF iter   1: F=-73379.908052 eV  dr2=1.23e2  M=0.000 μB ∫|m|=7.377 μB
SCF iter   2: F=-73446.889662 eV  dr2=1.81e1  M=0.000 μB ∫|m|=6.673 μB
SCF iter  11: F=-73455.153627 eV  dr2=7.23e-5  M=0.000 μB ∫|m|=0.115 μB
SCF iter  20: F=-73455.154057 eV  dr2=1.18e-10  M=0.000 μB ∫|m|=0.000 μB
SCF converged after 20 iterations
Magnetization: 0.0000 μB (162.0000 up, 162.0000 down)
Absolute magnetization: 0.0000 μB (∫|ρ↑−ρ↓|, with the PAW one-centre terms)
E sigma→0 (E₀):  -73455.154057 eV

Our DFT code, spin-polarised r²SCAN, polymorph S57, seeded moments: parallel (some lines and columns)
Crystal: 40 atoms, lattice volume = 662.613 Å³
Starting moments: Σ|m| = 40 μB on 40 of 40 sites
SCF iter   1: F=-73377.819754 eV  dr2=1.26e2  M=0.000 μB ∫|m|=6.122 μB
SCF iter   2: F=-73447.738051 eV  dr2=1.78e1  M=0.000 μB ∫|m|=4.869 μB
SCF iter  11: F=-73455.012493 eV  dr2=8.65e-5  M=0.000 μB ∫|m|=0.097 μB
SCF iter  20: F=-73455.012739 eV  dr2=3.39e-11  M=0.000 μB ∫|m|=0.000 μB
SCF converged after 20 iterations
Magnetization: 0.0000 μB (162.0000 up, 162.0000 down)
Absolute magnetization: 0.0000 μB (∫|ρ↑−ρ↓|, with the PAW one-centre terms)
E sigma→0 (E₀):  -73455.012739 eV

Our DFT code, spin-polarised r²SCAN, polymorph S57, seeded moments: opposed 1 (some lines and columns)
Crystal: 40 atoms, lattice volume = 662.613 Å³
Starting moments: Σ|m| = 40 μB on 40 of 40 sites
SCF iter   1: F=-73380.236453 eV  dr2=1.22e2  M=0.000 μB ∫|m|=7.947 μB
SCF iter   2: F=-73446.872668 eV  dr2=1.79e1  M=0.000 μB ∫|m|=7.332 μB
SCF iter  11: F=-73455.012228 eV  dr2=6.70e-5  M=0.000 μB ∫|m|=0.126 μB
SCF iter  21: F=-73455.012739 eV  dr2=1.68e-11  M=0.000 μB ∫|m|=0.000 μB
SCF converged after 21 iterations
Magnetization: 0.0000 μB (162.0000 up, 162.0000 down)
Absolute magnetization: 0.0000 μB (∫|ρ↑−ρ↓|, with the PAW one-centre terms)
E sigma→0 (E₀):  -73455.012739 eV

Our DFT code, spin-polarised r²SCAN, polymorph S57, seeded moments: opposed 2 (some lines and columns)
Crystal: 40 atoms, lattice volume = 662.613 Å³
Starting moments: Σ|m| = 40 μB on 40 of 40 sites
SCF iter   1: F=-73380.118171 eV  dr2=1.22e2  M=0.000 μB ∫|m|=7.201 μB
SCF iter   2: F=-73447.007224 eV  dr2=1.78e1  M=0.000 μB ∫|m|=6.576 μB
SCF iter  11: F=-73455.012270 eV  dr2=8.25e-5  M=0.000 μB ∫|m|=0.115 μB
SCF iter  20: F=-73455.012739 eV  dr2=9.28e-11  M=0.000 μB ∫|m|=0.000 μB
SCF converged after 20 iterations
Magnetization: 0.0000 μB (162.0000 up, 162.0000 down)
Absolute magnetization: 0.0001 μB (∫|ρ↑−ρ↓|, with the PAW one-centre terms)
E sigma→0 (E₀):  -73455.012739 eV

Our DFT code, spin-polarised r²SCAN, polymorph S62, seeded moments: parallel (some lines and columns)
Crystal: 40 atoms, lattice volume = 643.985 Å³
Starting moments: Σ|m| = 40 μB on 40 of 40 sites
SCF iter   1: F=-73378.581593 eV  dr2=1.24e2  M=0.000 μB ∫|m|=6.097 μB
SCF iter   2: F=-73447.818411 eV  dr2=1.73e1  M=0.000 μB ∫|m|=4.841 μB
SCF iter  11: F=-73454.920716 eV  dr2=1.07e-4  M=0.000 μB ∫|m|=0.081 μB
SCF iter  20: F=-73454.920919 eV  dr2=6.49e-11  M=0.000 μB ∫|m|=0.000 μB
SCF converged after 20 iterations
Magnetization: 0.0000 μB (162.0000 up, 162.0000 down)
Absolute magnetization: 0.0000 μB (∫|ρ↑−ρ↓|, with the PAW one-centre terms)
E sigma→0 (E₀):  -73454.920919 eV

Our DFT code, spin-polarised r²SCAN, polymorph S62, seeded moments: opposed 1 (some lines and columns)
Crystal: 40 atoms, lattice volume = 643.985 Å³
Starting moments: Σ|m| = 40 μB on 40 of 40 sites
SCF iter   1: F=-73380.948671 eV  dr2=1.20e2  M=0.000 μB ∫|m|=7.959 μB
SCF iter   2: F=-73446.927036 eV  dr2=1.74e1  M=0.000 μB ∫|m|=7.317 μB
SCF iter  11: F=-73454.920435 eV  dr2=7.15e-5  M=0.000 μB ∫|m|=0.125 μB
SCF iter  20: F=-73454.920919 eV  dr2=1.29e-10  M=0.000 μB ∫|m|=0.000 μB
SCF converged after 20 iterations
Magnetization: 0.0000 μB (162.0000 up, 162.0000 down)
Absolute magnetization: 0.0001 μB (∫|ρ↑−ρ↓|, with the PAW one-centre terms)
E sigma→0 (E₀):  -73454.920919 eV

Our DFT code, spin-polarised r²SCAN, polymorph S62, seeded moments: opposed 2 (some lines and columns)
Crystal: 40 atoms, lattice volume = 643.985 Å³
Starting moments: Σ|m| = 40 μB on 40 of 40 sites
SCF iter   1: F=-73380.783159 eV  dr2=1.21e2  M=0.000 μB ∫|m|=7.241 μB
SCF iter   2: F=-73447.072029 eV  dr2=1.74e1  M=0.000 μB ∫|m|=6.558 μB
SCF iter  11: F=-73454.920418 eV  dr2=5.72e-5  M=0.000 μB ∫|m|=0.127 μB
SCF iter  20: F=-73454.920919 eV  dr2=1.12e-10  M=0.000 μB ∫|m|=0.000 μB
SCF converged after 20 iterations
Magnetization: 0.0000 μB (162.0000 up, 162.0000 down)
Absolute magnetization: 0.0000 μB (∫|ρ↑−ρ↓|, with the PAW one-centre terms)
E sigma→0 (E₀):  -73454.920919 eV

Our DFT code, spin-polarised r²SCAN, polymorph S71, seeded moments: parallel (some lines and columns)
Crystal: 40 atoms, lattice volume = 650.844 Å³
Starting moments: Σ|m| = 40 μB on 40 of 40 sites
SCF iter   1: F=-73378.306787 eV  dr2=1.25e2  M=0.000 μB ∫|m|=6.105 μB
SCF iter   2: F=-73447.544328 eV  dr2=1.78e1  M=0.000 μB ∫|m|=4.857 μB
SCF iter  11: F=-73454.943591 eV  dr2=7.28e-5  M=0.000 μB ∫|m|=0.106 μB
SCF iter  20: F=-73454.943864 eV  dr2=3.72e-11  M=0.000 μB ∫|m|=0.000 μB
SCF converged after 20 iterations
Magnetization: 0.0000 μB (162.0000 up, 162.0000 down)
Absolute magnetization: 0.0000 μB (∫|ρ↑−ρ↓|, with the PAW one-centre terms)
E sigma→0 (E₀):  -73454.943864 eV

Our DFT code, spin-polarised r²SCAN, polymorph S71, seeded moments: opposed 1 (some lines and columns)
Crystal: 40 atoms, lattice volume = 650.844 Å³
Starting moments: Σ|m| = 40 μB on 40 of 40 sites
SCF iter   1: F=-73380.855095 eV  dr2=1.21e2  M=0.000 μB ∫|m|=7.975 μB
SCF iter   2: F=-73446.656277 eV  dr2=1.79e1  M=0.000 μB ∫|m|=7.376 μB
SCF iter  11: F=-73454.943256 eV  dr2=5.53e-5  M=0.000 μB ∫|m|=0.141 μB
SCF iter  21: F=-73454.943864 eV  dr2=2.14e-11  M=0.000 μB ∫|m|=0.000 μB
SCF converged after 21 iterations
Magnetization: 0.0000 μB (162.0000 up, 162.0000 down)
Absolute magnetization: 0.0000 μB (∫|ρ↑−ρ↓|, with the PAW one-centre terms)
E sigma→0 (E₀):  -73454.943864 eV

Our DFT code, spin-polarised r²SCAN, polymorph S71, seeded moments: opposed 2 (some lines and columns)
Crystal: 40 atoms, lattice volume = 650.844 Å³
Starting moments: Σ|m| = 40 μB on 40 of 40 sites
SCF iter   1: F=-73380.317648 eV  dr2=1.22e2  M=0.000 μB ∫|m|=7.489 μB
SCF iter   2: F=-73446.863829 eV  dr2=1.78e1  M=0.000 μB ∫|m|=6.797 μB
SCF iter  11: F=-73454.943398 eV  dr2=6.45e-5  M=0.000 μB ∫|m|=0.121 μB
SCF iter  20: F=-73454.943864 eV  dr2=9.68e-11  M=0.000 μB ∫|m|=0.000 μB
SCF converged after 20 iterations
Magnetization: 0.0000 μB (162.0000 up, 162.0000 down)
Absolute magnetization: 0.0001 μB (∫|ρ↑−ρ↓|, with the PAW one-centre terms)
E sigma→0 (E₀):  -73454.943864 eV
